# The study of a defect in HSE06 for S1: LiSn2Pd2Cl9

Its self-consistent runs, the preliminary ones and those for corrections included. Energies and band edges depend on the cutoff and k-points, and different programs and functionals share no zero. A gap that is reported also takes in k-points off these meshes
| Program | Functional | Cutoff (eV) | Cell | Å³/atom | k-points | Energy (eV) | Band edges on its mesh (eV) | Pressure (GPa) | Largest force (eV/Å) |
| --- | --- | --- | --- | --- | --- | --- | --- | --- | --- |
| Our DFT code | r2scan+rvv10 | 500 | Li1Pd2Sn2Cl9 | 26.305 | 18 | −36007.27052 | 3.4527 4.8460 | −0.038 | 0.0298 |
| Our DFT code | r2scan+rvv10 | 500 | Li1Pd2Sn2Cl9 | 26.284 | 18 | −36007.27089 | 3.4637 4.8568 | −0.000 | 0.0035 |
| Our DFT code | r2scan+rvv10 | 500 | Li1Pd2Sn2Cl9 | 26.284 | 62 | −36007.27090 | 3.4636 4.8568 | −0.000 | 0.0035 |
| Our DFT code | r2scan (the frozen core as stored) | 500 | Li1Pd2Sn2Cl9 | 26.284 | 18 | −36020.56348 | 3.4709 4.8650 | 0.726 | 0.0381 |
| Our DFT code | r2scan (the frozen core as stored) | 500 | Li1Pd2Sn2Cl9 | 26.284 | 62 | −36020.56348 | 3.4708 4.8650 | 0.726 | 0.0382 |
| Our DFT code | r2scan (the frozen core as stored) | 500 | Li1Pd2Sn2Cl9 | 26.284 | 62 | −36020.56348 | 3.4708 4.8650 |  |  |
| Our DFT code | hse06 (the frozen core as stored) | 500 | Li1Pd2Sn2Cl9 | 26.284 | 18 | −35946.74971 | 2.7658 5.2234 |  |  |
| Our DFT code | r2scan (the frozen core as stored) | 500 | Li1Pd2Sn2Cl9 | 26.284 | 31 | −36020.56350 | 3.4708 4.8751 | 0.726 | 0.0382 |
| VASP | r2scan | 330 | Li1Pd2Sn2Cl9 | 26.284 | 31 | −166.92341 |  | 0.556 | 0.0864 |
| VASP | r2scan+rvv10 | 330 | Li1Pd2Sn2Cl9 | 26.284 | 31 | −163.46868 |  | −0.128 | 0.0569 |
| Our DFT code | r2scan | 500 | Li1Pd2Sn2Cl9 | 26.284 | 18 | −36020.58227 | 3.4758 4.8718 | 0.740 | 0.0361 |
| Our DFT code | r2scan | 500 | Li1Pd2Sn2Cl9 | 26.284 | 62 | −36020.58227 | 3.4757 4.8717 | 0.740 | 0.0362 |
| Our DFT code | r2scan | 500 | Li1Pd2Sn2Cl9 | 26.284 | 18 | −36020.58227 | 3.4758 4.8718 |  |  |
| Our DFT code | r2scan | 500 | Li1Pd2Sn2Cl9 | 26.284 | 38 | −36020.58228 | 3.4757 4.8847 |  |  |

Its other runs
| Program | Run | Functional | Cutoff or basis | Atoms | k-mesh | Charge | Energy (eV) | Levels round the gap (eV) |
| --- | --- | --- | --- | --- | --- | --- | --- | --- |
| VASP | supercell | pbesol | 300 eV | 56 | one point |  | −210.93107 | 1.181 1.267 2.532 2.644 |
| VASP | supercell | pbesol | 300 eV | 56 | one point | +1 | −213.38911 | 1.300 1.433 2.244 2.541 |
| VASP | supercell | pbesol | 300 eV | 56 | one point | +3 | −215.88418 | 0.986 1.052 1.117 2.266 |
| VASP | supercell | pbesol | 300 eV | 56 | one point | +3 | −215.88543 | 0.978 1.050 1.123 2.276 |
| VASP | supercell | pbesol | 300 eV | 56 | one point | +3 | −215.88574 | 0.991 1.058 1.122 2.282 |
| VASP | supercell | pbesol | 300 eV | 56 | one point | -1 | −208.42862 | 1.719 2.565 2.671 2.747 |
| VASP | supercell | pbesol | 300 eV | 56 | one point | -1 | −209.16335 | 1.499 1.698 2.576 2.647 |
| VASP | supercell | pbesol | 300 eV | 56 | one point | -1 | −208.21404 | 2.314 2.380 2.604 2.734 |
| VASP | supercell | pbesol | 300 eV | 56 | one point | -1 | −208.42659 | 1.739 2.571 2.675 2.751 |
| VASP | supercell | pbesol | 300 eV | 56 | one point | -1 | −208.42695 | 1.769 2.567 2.670 2.751 |
| VASP | supercell | pbesol | 300 eV | 56 | one point | +1 | −213.38939 | 1.301 1.412 2.265 2.543 |
| VASP | supercell | pbesol | 300 eV | 56 | one point |  | −211.09857 | 1.798 2.330 2.634 2.738; 1.474 2.013 2.628 2.736 |
| VASP | supercell | pbesol | 300 eV | 56 | one point |  | −211.01975 | 1.410 1.821 2.632 2.694; 1.323 1.415 2.413 2.679 |
| VASP | supercell | pbesol | 300 eV | 56 | one point |  | −211.09830 | 1.803 2.319 2.636 2.740; 1.482 2.022 2.630 2.737 |
| VASP | supercell | pbesol | 300 eV | 56 | one point | +2 | −214.73458 | 1.094 1.152 2.279 2.518; 1.075 1.196 1.272 2.283 |
| VASP | supercell | pbesol | 300 eV | 56 | one point | +2 | −214.73565 | 1.099 1.156 2.284 2.522; 1.082 1.199 1.276 2.288 |
| VASP | supercell | r2scan+rvv10 | 330 eV | 56 | one point |  | −653.90612 | 1.410 1.500 2.913 3.011 |
| VASP | supercell | r2scan+rvv10 | 330 eV | 56 | one point | +1 | −672.69811 | 1.523 1.646 2.503 2.897 |
| VASP | supercell | r2scan+rvv10 | 330 eV | 56 | one point | -1 | −667.91885 | 1.725 1.963 2.957 3.025 |
| VASP | supercell | r2scan+rvv10 | 330 eV | 56 | one point |  | −670.36034 | 1.960 2.244 3.006 3.107; 1.784 2.361 3.009 3.109 |
| VASP | supercell | pbesol | 300 eV | 56 | one point |  | −210.92784 | 1.180 1.267 2.527 2.641 |
| VASP | supercell | hse06 | 330 eV | 56 | one point | +1 | −245.62546 | 0.818 0.946 2.974 3.227 |
| VASP | supercell | hse06 | 330 eV | 56 | one point |  | −242.68978 | 0.688 0.788 3.264 3.342 |
| VASP | supercell | hse06 | 330 eV | 56 | one point |  | −243.38026 | 1.230 1.609 3.338 3.431; 1.004 1.585 3.341 3.432 |
| VASP | supercell | hse06 | 330 eV | 56 | one point | -1 | −240.70244 | 1.022 1.379 3.282 3.363 |
